# Optical properties: Na2Cu4TeCl8, polymorph S4

The nominal charges in Na2Cu4TeCl8 are Na +1, Cu +2, Te -2 and Cl -1.

Optical properties of Na2Cu4TeCl8 in polymorph S4
Structure: S4 (P1), 30 atoms
Method: independent electrons in r²SCAN+rVV10, shifted by 0.99 eV to HSE06's gap
Left out: excitons, local fields (not in the ±; a field response has them), transitions that need a phonon, spin–orbit coupling in the spectrum, bands over 26 eV up


VASP, static dielectric tensor before the shift
     E(ev)        X           Y           Z          XY          YZ          ZX
    0.000000    5.958810    5.453224    4.753847   -0.067368   -0.224450    0.239870

VASP, HSE06's levels at the band edges (eV)
 k-point     8 :       0.3333    0.5000    0.5000
  band No.  band energies     occupation
    119       1.5937      2.00000
    120       1.6970      2.00000
    121       3.7273      0.00000
    122       4.1901      0.00000
 k-point     9 :      -0.5000   -0.5000    0.0000
  band No.  band energies     occupation
    119       1.5159      2.00000
    120       1.5902      2.00000
    121       3.5970      0.00000
    122       4.1515      0.00000

Direct transitions in r²SCAN+rVV10, with oscillator strengths f along x, y, z
lowest: 0.997 eV at (0.5, 0.333, 0.333), (Cu d 84% and Cl p 12%) → (Te p 45%, Cu d 24% and Cl p 21%), f = 0.0267, 0.0054, 0.0048
lowest with f ≥ 0.05: 1.098 eV at (-0.5, -0.5, 0), (Cu d 84% and Cl p 12%) → (Te p 45%, Cu d 25% and Cl p 20%), f = 0.0731, 0.0639, 0.0231

First and highest prominent peaks of the mean ε₂ below 12 eV
2.92 eV: 2.71, Cu d → Te p 42% and Cu d → Cl p 22%
5.46 eV: 4.16, Cl p → Te p 22% and Cu d → Cu s 15%
10.62 eV: 3.89, Cl p → Cu s 11% and Cl p → Cu p 10%

Highest prominent peak of the loss function below 25 eV
23.7 eV: 2.41
the last 2 eV aren't reliable (no local fields, and the bands are running out)

Colour of daylight after 10 µm (CIELAB)
after the shift: L* 30, a* 75, b* 51
with no shift: L* 0, a* 0, b* 0

Values (± is the change between k-meshes, and at least the last digit)
Gap in r²SCAN+rVV10 (eV): 0.91
Gap in HSE06 (eV): 1.90 ± 0.01
Least direct gap after the shift (eV): 1.98 ± 0.01
Gap in HSE06 with r²SCAN's spin–orbit change (eV): 1.85 ± 0.01
Mean electronic permittivity after the shift: 4.53 ± 0.01
Most that the missing bands could add to it, by the sum rule: 0.30
Mean permittivity with no shift: 5.39
Mean index at 1064 nm: 2.186 ± 0.002
Birefringence at 1064 nm without local fields: 0.249 ± 0.011
Energy at which absorption first reaches 1 per µm (eV): 2.06 ± 0.01
Absorption 0.5 eV above the least direct gap (1/µm): 14.3 ± 0.3
Exciton's radius in the hydrogen model (Å): 2.2 (under the model's least radius, 8; binding: no value)
Ideal solar efficiency of a 500 nm film (%): 20.0 ± 0.7
Solar limit of a perfect absorber with the same gap (%): 25.0 ± 0.1



Wall time and hardware
Rough PBE steps, only to start the orbitals (for the spectrum), in VASP at 600 eV, 30 atoms of S4 (P1), 14 k-points, 147 bands: 45 s on 60 CPU cores (AMD EPYC)
r²SCAN+rVV10, self-consistent (for the spectrum), in VASP at 600 eV, 30 atoms of S4 (P1), 14 k-points, 147 bands: 102 s on 60 CPU cores (AMD EPYC)
r²SCAN+rVV10, dielectric function at the held density (for the spectrum), in VASP at 600 eV, 30 atoms of S4 (P1), 8 k-points, 320 bands: 49 s on 60 CPU cores (AMD EPYC)
r²SCAN+rVV10, dielectric function at the held density (for the spectrum), in VASP at 600 eV, 30 atoms of S4 (P1), 19 k-points, 360 bands: 188 s on 60 CPU cores (AMD EPYC)
r²SCAN+rVV10, dipoles at single k-points at the held density (for the spectrum), in VASP at 600 eV, 30 atoms of S4 (P1), 4 k-points, 180 bands: 54 s on 60 CPU cores (AMD EPYC)
Rough PBE steps, only to start the orbitals (for HSE06's gap), in VASP at 500 eV, 30 atoms of S4 (P1), 8 k-points, 147 bands: 33 s on 60 CPU cores (Intel(R) Xeon(R) Processor)
r²SCAN, self-consistent (for HSE06's gap), in VASP at 500 eV, 30 atoms of S4 (P1), 8 k-points, 147 bands: 64 s on 60 CPU cores (Intel(R) Xeon(R) Processor)
r²SCAN, continued with the band edges' points (for HSE06's gap), in VASP at 500 eV, 30 atoms of S4 (P1), 9 k-points, 147 bands: 62 s on 60 CPU cores (Intel(R) Xeon(R) Processor)
HSE06, self-consistent from converged r²SCAN orbitals (for HSE06's gap), in VASP at 500 eV, 30 atoms of S4 (P1), 9 k-points, 132 bands: 876 s on 60 CPU cores (Intel(R) Xeon(R) Processor)
Rough PBE steps, only to start the orbitals (for the error bar of HSE06's gap), in VASP at 500 eV, 30 atoms of S4 (P1), 8 k-points, 150 bands: 32 s on 60 CPU cores (Intel(R) Xeon(R) Processor)
r²SCAN, self-consistent (for the error bar of HSE06's gap), in VASP at 500 eV, 30 atoms of S4 (P1), 8 k-points, 150 bands: 49 s on 60 CPU cores (Intel(R) Xeon(R) Processor)
r²SCAN, continued with the band edges' points (for the error bar of HSE06's gap), in VASP at 500 eV, 30 atoms of S4 (P1), 8 k-points, 150 bands: 48 s on 60 CPU cores (Intel(R) Xeon(R) Processor)
HSE06, self-consistent from converged r²SCAN orbitals (for the error bar of HSE06's gap), in VASP at 500 eV, 30 atoms of S4 (P1), 8 k-points, 135 bands: 364 s on 60 CPU cores (Intel(R) Xeon(R) Processor)
Rough PBE steps, only to start the orbitals (for the spin–orbit change), in VASP at 500 eV, 30 atoms of S4 (P1), 8 k-points, 150 bands: 29 s on 60 CPU cores (AMD EPYC)
r²SCAN, self-consistent (for the spin–orbit change), in VASP at 500 eV, 30 atoms of S4 (P1), 8 k-points, 150 bands: 53 s on 60 CPU cores (AMD EPYC)
r²SCAN, continued with the band edges' points (for the spin–orbit change), in VASP at 500 eV, 30 atoms of S4 (P1), 8 k-points, 150 bands: 68 s on 60 CPU cores (AMD EPYC)
Rough PBE steps, only to start the orbitals of spinors (for the spin–orbit change), in VASP at 500 eV, 30 atoms of S4 (P1), 8 k-points, 300 bands: 270 s on 60 CPU cores (AMD EPYC)
r²SCAN with spin–orbit coupling, self-consistent (for the spin–orbit change), in VASP at 500 eV, 30 atoms of S4 (P1), 8 k-points, 300 bands: 231 s on 60 CPU cores (AMD EPYC)
r²SCAN with spin–orbit coupling, continued with the band edges' points (for the spin–orbit change), in VASP at 500 eV, 30 atoms of S4 (P1), 8 k-points, 300 bands: 211 s on 60 CPU cores (AMD EPYC)

Further known sources of error: the limited number of empty bands.
